# A search for hops corrected by DFT for S123: Na3LiGa2Cu3Ag3I12

Its self-consistent runs
| Program | Functional | Cutoff (eV) | Cell | Å³/atom | k-points | Energy (eV) | Pressure (GPa) | Largest force (eV/Å) |
| --- | --- | --- | --- | --- | --- | --- | --- | --- |
| VASP | r2scan+rvv10 (charge -1) | 600 | Na12Li4Ag11Cu12Ga8I48 | 30.146 | 1 | −1701.17518 | 0.760 | 0.8031 |
| VASP | r2scan+rvv10 (charge -1) | 600 | Na12Li4Ag11Cu12Ga8I48 | 30.146 | 1 | −1701.33071 | 0.601 | 0.1652 |
| VASP | r2scan+rvv10 (charge -1) | 600 | Na12Li4Ag11Cu12Ga8I48 | 30.146 | 1 | −1701.38074 | 0.542 | 0.0418 |
| VASP | r2scan+rvv10 (charge -1) | 600 | Na12Li4Ag11Cu12Ga8I48 | 30.146 | 1 | −1701.19109 | 0.556 | 0.6758 |
| VASP | r2scan+rvv10 (charge -1) | 600 | Na12Li4Ag11Cu12Ga8I48 | 30.146 | 1 | −1701.33670 | 0.285 | 0.1219 |
| VASP | r2scan+rvv10 (charge -1) | 600 | Na12Li4Ag11Cu12Ga8I48 | 30.146 | 1 | −1701.37094 | 0.540 | 0.0476 |
| VASP | r2scan+rvv10 (charge -1) | 600 | Na12Li4Ag11Cu12Ga8I48 | 30.146 | 1 | −1701.02395 | 0.285 | 0.1524 |
| VASP | r2scan+rvv10 (charge -1) | 600 | Na12Li4Ag11Cu12Ga8I48 | 30.146 | 1 | −1701.09637 | 0.170 | 0.0571 |
| VASP | r2scan+rvv10 (charge -1) | 600 | Na12Li4Ag11Cu12Ga8I48 | 30.146 | 1 | −1700.93609 | 0.367 | 0.2579 |
| VASP | r2scan+rvv10 (charge -1) | 600 | Na12Li4Ag11Cu12Ga8I48 | 30.146 | 1 | −1701.02517 | 0.356 | 0.0816 |
| VASP | r2scan+rvv10 (charge -1) | 600 | Na12Li4Ag11Cu12Ga8I48 | 30.146 | 1 | −1700.94400 | 0.329 | 0.2461 |
| VASP | r2scan+rvv10 (charge -1) | 600 | Na12Li4Ag11Cu12Ga8I48 | 30.146 | 1 | −1701.03039 | 0.359 | 0.0958 |
| VASP | r2scan+rvv10 (charge -1) | 600 | Na12Li4Ag11Cu12Ga8I48 | 30.146 | 1 | −1700.95894 | 0.326 | 0.2552 |
| VASP | r2scan+rvv10 (charge -1) | 600 | Na12Li4Ag11Cu12Ga8I48 | 30.146 | 1 | −1701.04283 | 0.339 | 0.0849 |
| VASP | r2scan+rvv10 (charge -1) | 600 | Na12Li4Ag11Cu12Ga8I48 | 30.146 | 1 | −1700.81032 | 0.858 | 0.6989 |
| VASP | r2scan+rvv10 (charge -1) | 600 | Na12Li4Ag11Cu12Ga8I48 | 30.146 | 1 | −1700.99193 | 0.695 | 0.3799 |
| VASP | r2scan+rvv10 (charge -1) | 600 | Na12Li4Ag11Cu12Ga8I48 | 30.146 | 1 | −1701.07266 | 0.691 | 0.0793 |
| VASP | r2scan+rvv10 (charge -1) | 600 | Na12Li4Ag11Cu12Ga8I48 | 30.146 | 1 | −1701.08125 | 0.686 | 0.1025 |
| VASP | r2scan+rvv10 (charge -1) | 600 | Na12Li4Ag11Cu12Ga8I48 | 30.146 | 1 | −1700.81529 | 0.723 | 0.6871 |
| VASP | r2scan+rvv10 (charge -1) | 600 | Na12Li4Ag11Cu12Ga8I48 | 30.146 | 1 | −1701.01821 | 0.667 | 0.3092 |
| VASP | r2scan+rvv10 (charge -1) | 600 | Na12Li4Ag11Cu12Ga8I48 | 30.146 | 1 | −1701.07485 | 0.663 | 0.0571 |
| VASP | r2scan+rvv10 (charge -1) | 600 | Na12Li4Ag11Cu12Ga8I48 | 30.146 | 1 | −1701.07988 | 0.585 | 0.0760 |
